# Inelastic neutron scattering: Tl4Bi3Sb13, polymorph F3

Tl4Bi3Sb13 is treated as an alloy, with no charges.

Inelastic neutron scattering of polymorph F3: peaks of a powder's coherent one-phonon spectrum at 20 K, from the learned potential's phonons, averaged over Q from 2 to 10 1/Å
Polymorph F3 is an ensemble of orderings, and the values are those of ordering F3-1 (P-1, 40 atoms) alone. It stands for 53% of the weight at 300 K, which is its own and that of any other orderings that weren't calculated and are assigned to it. It is periodic, so disorder among the sites isn't included.
A peak is a bin, 0.24 meV wide, that stands over three combined standard errors above the dip between it and any higher one. The search starts after the first bin that lies wholly above 0.1 THz, and at most the ten highest are listed.
| Energy (meV) | THz | S (fm² per meV and atom) | Standard error of S over ten batches of directions |
| --- | --- | --- | --- |
| 3.3 | 0.80 | 0.6035 | ±0.0136 |
| 7.5 | 1.81 | 0.2459 | ±0.0081 |
| 8.7 | 2.10 | 0.2377 | ±0.0068 |
| 10.7 | 2.58 | 0.1151 | ±0.0029 |
| 11.9 | 2.87 | 0.1407 | ±0.0036 |
| 12.9 | 3.11 | 0.0537 | ±0.0017 |
| 13.8 | 3.35 | 0.1027 | ±0.0034 |
| 14.6 | 3.52 | 0.0872 | ±0.0022 |
| 16.0 | 3.88 | 0.1135 | ±0.0030 |

Limits and warnings
The bars cover the sampling alone. Incoherent scattering, absorption, scattering by several phonons and the modes' widths are left out, as is which Q and E an instrument can reach.
In ordering F3-1 43% of the rms force at 600 K isn't harmonic, so its values at that temperature and above are rough.
In ordering F3-354 49% of the rms force at 600 K isn't harmonic, so its values at that temperature and above are rough.

Wall time and hardware
The phonons, the pair distributions and the neutron spectra together, in the learned potential, for ordering F3-1 (40 atoms in the cell): 59 s on one H100 and 20 CPU cores, both shared with up to five other calculations.
The phonons, the pair distributions and the neutron spectra together, in the learned potential, for ordering F3-354 (40 atoms in the cell): 21 s on one H100 and 20 CPU cores, both shared with up to five other calculations.
